# A search for the first reaction for S1: Ba5Eu2Se4O16

Its self-consistent runs, the preliminary ones and those for corrections included. Energies and band edges depend on the program, functional, cutoff and k-points
| Program | Functional | Cutoff (eV) | Cell | Å³/atom | k-points | Energy (eV) | Pressure (GPa) | Largest force (eV/Å) |
| --- | --- | --- | --- | --- | --- | --- | --- | --- |
| VASP | r2scan+rvv10 (spin) | 500 | Ba2Eu4O8 | 16.607 | 11 | −300.25066 |  | 0.0608 |
| VASP | r2scan+rvv10 (spin) | 600 | Ba2Eu4O8 | 16.447 | 14 | −300.28848 | 0.026 | 0.0097 |
| VASP | r2scan+rvv10 (spin) | 500 | Ba2Eu4O8 | 16.447 | 23 | −300.20024 |  | 0.0220 |
| VASP | r2scan+rvv10 (spin) | 500 | Ba2Eu4O8 | 16.447 | 23 | −300.26245 |  | 0.0111 |
| VASP | r2scan+rvv10 (spin) | 500 | Ba2Eu4O8 | 16.447 | 23 | −300.26188 |  | 0.0174 |
| VASP | r2scan+rvv10 (spin) | 500 | Ba4Eu8O16 | 16.447 | 21 | −600.43251 |  | 0.0296 |
| VASP | r2scan+rvv10 (spin) | 500 | Ba2Eu4O8 | 16.447 | 28 | −300.26247 |  | 0.0108 |
| VASP | r2scan+rvv10 (spin) | 600 | Ba2Eu4O8 | 16.447 | 50 | −300.28732 | 0.038 | 0.0187 |
| VASP | r2scan+rvv10 (spin) | 500 | Ba2Se2O6 | 17.486 | 12 | −138.80840 |  | 0.0664 |
| VASP | r2scan+rvv10 | 600 | Ba2Se2O6 | 17.115 | 11 | −138.82769 | 0.032 | 0.0085 |
| VASP | r2scan+rvv10 | 600 | Ba2Se2O6 | 17.115 | 42 | −138.82789 | 0.005 | 0.0079 |
| VASP | r2scan+rvv10 (spin) | 500 | Eu16O24 | 16.040 | 3 | −890.37423 |  | 0.0355 |
| VASP | r2scan+rvv10 (spin) | 600 | Eu16O24 | 15.909 | 4 | −890.46411 | 0.055 | 0.0063 |
| VASP | r2scan+rvv10 (spin) | 500 | Eu16O24 | 15.909 | 4 | −890.25140 |  | 0.0352 |
| VASP | r2scan+rvv10 (spin) | 500 | Eu16O24 | 15.909 | 4 | −890.38738 |  | 0.0070 |
| VASP | r2scan+rvv10 (spin) | 500 | Eu16O24 | 15.909 | 8 | −890.13632 |  | 0.0267 |
| VASP | r2scan+rvv10 (spin) | 600 | Eu16O24 | 15.909 | 11 | −890.46225 | 0.140 | 0.0058 |
| VASP | r2scan+rvv10 (spin) | 500 | O6Ba3Se1 | 15.842 | 6 | −153.91318 |  | 0.1326 |
| VASP | r2scan+rvv10 | 600 | O6Ba3Se1 | 15.663 | 6 | −153.92883 | −0.035 | 0.0101 |
| VASP | r2scan+rvv10 | 600 | O6Ba3Se1 | 15.663 | 23 | −153.93104 | −0.042 | 0.0093 |
| VASP | r2scan+rvv10 (spin) | 500 | Ba4Se4O16 | 15.872 | 8 | −304.50748 |  | 0.1295 |
| VASP | r2scan+rvv10 | 600 | Ba4Se4O16 | 15.515 | 6 | −304.56280 | 0.005 | 0.0053 |
| VASP | r2scan+rvv10 | 600 | Ba4Se4O16 | 15.515 | 18 | −304.56442 | −0.012 | 0.0061 |

Further known sources of error: forms, sites, paths or phases that the search missed.
